# Phonons of TbHf3F15 in DFT: TbPrHf2F14

Calculated with VASP (r²SCAN+rVV10) and phonopy.

## The displacements

| Run | Atom | Displacement (Å) | Energy above the undisplaced cell (meV) | Restoring force over displacement (eV/Å²) | Electronic steps |
| --- | --- | --- | --- | --- | --- |
| 1 | F 1 | −0.0114 0.0066 0.0150 | 6.15 | 8.432 | 10 |
| 2 | F 1 | 0.0000 −0.0132 0.0150 | 6.55 | 10.455 | 10 |
| 3 | F 1 | 0.0114 0.0066 0.0150 | 5.59 | 5.442 | 11 |
| 4 | F 17 | 0.0000 −0.0132 0.0150 | 6.76 | 11.276 | 10 |
| 5 | F 17 | −0.0114 0.0066 0.0150 | 1.71 | 4.095 | 11 |
| 6 | F 29 | 0.0000 −0.0132 0.0150 | 7.48 | 14.849 | 10 |
| 7 | F 29 | −0.0114 0.0066 0.0150 | 1.33 | 2.420 | 10 |
| 8 | F 41 | 0.0000 −0.0132 0.0150 | 5.52 | 5.035 | 11 |
| 9 | F 41 | −0.0114 0.0066 0.0150 | 4.74 | 18.643 | 11 |
| 10 | Tb 61 | −0.0114 0.0066 0.0150 | 4.68 | 18.601 | 10 |
| 11 | Hf 65 | −0.0114 0.0066 0.0150 | 10.95 | 31.930 | 10 |
| 12 | Hf 65 | 0.0114 0.0066 0.0150 | 10.44 | 28.478 | 10 |
| 13 | F 1 | 0.0114 −0.0066 −0.0150 | 6.21 | 8.234 | 10 |
| 14 | F 1 | 0.0000 0.0132 −0.0150 | 6.59 | 10.159 | 10 |
| 15 | F 1 | −0.0114 −0.0066 −0.0150 | 5.53 | 5.255 | 9 |
| 16 | F 17 | 0.0000 0.0132 −0.0150 | 6.84 | 11.656 | 10 |
| 17 | F 17 | 0.0114 −0.0066 −0.0150 | 1.81 | 4.253 | 11 |
| 18 | F 29 | 0.0000 0.0132 −0.0150 | 7.41 | 14.492 | 9 |
| 19 | F 29 | 0.0114 −0.0066 −0.0150 | 1.53 | 2.493 | 9 |
| 20 | F 41 | 0.0000 0.0132 −0.0150 | 5.51 | 4.993 | 10 |
| 21 | F 41 | 0.0114 −0.0066 −0.0150 | 4.87 | 19.698 | 9 |
| 22 | Tb 61 | 0.0114 −0.0066 −0.0150 | 4.69 | 18.490 | 10 |
| 23 | Hf 65 | 0.0114 −0.0066 −0.0150 | 10.92 | 32.227 | 10 |
| 24 | Hf 65 | −0.0114 −0.0066 −0.0150 | 9.82 | 27.707 | 11 |

## The run that the report quotes

```
DAV:   4    -0.118229223827E+04    0.58418E-01   -0.28620E-01  1096   0.221E+00    0.177E+00
DAV:   5    -0.118229164565E+04    0.59262E-03   -0.23724E-02  1120   0.523E-01    0.224E+00
DAV:   6    -0.118229159258E+04    0.53070E-04   -0.12685E-03  1128   0.193E-01    0.251E-01
DAV:   7    -0.118229154069E+04    0.51885E-04   -0.12827E-04  1176   0.499E-02    0.165E-01
DAV:   8    -0.118229153365E+04    0.70392E-05   -0.13851E-05   872   0.252E-02    0.517E-02
DAV:   9    -0.118229152941E+04    0.42384E-05   -0.67860E-06   688   0.108E-02    0.190E-02
DAV:  10    -0.118229153088E+04   -0.14682E-05   -0.14210E-06   552   0.107E-02
   1 F= -.11822915E+04 E0= -.11822915E+04  d E =-.234844E-22
```

```
  FREE ENERGIE OF THE ION-ELECTRON SYSTEM (eV)
  ---------------------------------------------------
  free  energy   TOTEN  =     -1182.29153088 eV

  energy  without entropy=    -1182.29153088  energy(sigma->0) =    -1182.29153088
 POSITION                                       TOTAL-FORCE (eV/Angst)
 -----------------------------------------------------------------------------------
      1.28282     -3.04878      6.59999        -0.000102     -0.000885     -0.001067
      1.28282     -3.04878     12.58418        -0.017729      0.000224      0.017622
      1.28282      3.93448     10.58945        -0.010820     -0.002317     -0.000820
      1.28282      3.93448     16.57364         0.003185      0.002690     -0.004720
     -3.28173      0.41345     12.58418         0.003431     -0.000803      0.001621
      2.76595     -3.07818     10.58945         0.032812     -0.033584     -0.015893
      2.76595     -3.07818     16.57364        -0.002427      0.006644      0.004815
     -3.28173      0.41345      6.59999        -0.001465      0.010616      0.007801
     -4.04876     -0.85628     10.58945         0.004060     -0.002508      0.001412
     -4.04876     -0.85628     16.57364         0.021596     -0.015499     -0.018476
      1.99892      2.63535      6.59999        -0.002023     -0.000899      0.007200
      1.99892      2.63535     12.58418        -0.004711     -0.000012     -0.000055
      3.28173      0.41344      6.59999         0.000097     -0.001204      0.003737
      3.28173      0.41344     12.58418         0.000733      0.013463      0.007073
     -2.76595     -3.07819     10.58945        -0.002379      0.002946      0.001741
     -2.76595     -3.07819     16.57364         0.020107     -0.032095     -0.055421
     -2.04176      1.17881     15.09087         0.010292     -0.011989      0.009404
      4.00592     -2.31282     13.09614         0.003962      0.005333      0.007336
     -2.04176      1.17881      3.12249        -0.010468      0.004509     -0.002144
     -2.04176      1.17881      9.10668        -0.005655      0.010372     -0.001039
      0.00000     -2.35762      3.12249         0.001691     -0.007161     -0.002791
      0.00000     -2.35762      9.10668        -0.002588      0.000161     -0.003259
      0.00000     -2.35762     15.09087        -0.009892      0.014687      0.018333
      0.00000      4.62564     13.09614         0.003443     -0.010990     -0.002570
      2.04176      1.17881      3.12249         0.132175      0.066013     -0.125321
      2.04176      1.17881      9.10668        -0.000011      0.002135      0.001792
      2.04176      1.17881     15.09087        -0.004705     -0.001111      0.003971
     -4.00592     -2.31282     13.09614         0.006316      0.002242      0.003045
      1.32079     -0.76256      4.70149        -0.000014     -0.008007      0.018306
      1.32079     -0.76256     10.68568        -0.013888      0.013280      0.001707
      1.32079     -0.76256     16.66987        -0.020334      0.004946      0.001190
     -4.72689      2.72907      6.69622         0.006141      0.000978      0.016278
     -0.00000     -5.45815      6.69622         0.002342     -0.005179      0.007029
      0.00000      1.52512      4.70149        -0.008961      0.002969      0.021849
     -0.00000      1.52512     10.68568        -0.002758      0.000874      0.007869
     -0.00000      1.52512     16.66987        -0.002333     -0.019751     -0.001406
      4.72689      2.72907      6.69622         0.005308      0.001163      0.010262
     -1.32079     -0.76256      4.70149        -0.001363      0.000433      0.012520
     -1.32079     -0.76256     10.68568         0.001678      0.003519      0.008141
     -1.32079     -0.76256     16.66987         0.153868      0.084437     -0.142914
     -4.62854      2.67229      9.48648         0.019980     -0.007784     -0.024462
      1.41914     -0.81934      7.49175         0.002689     -0.001537     -0.003439
      1.41914     -0.81934     13.47594        -0.012289      0.007963      0.014092
      1.41914     -0.81934     19.46013         0.006178     -0.003599     -0.007469
      0.00000      1.63869     19.46013         0.004385      0.006066     -0.006902
     -0.00000     -5.34458      9.48648        -0.006497      0.006897     -0.016603
      0.00000      1.63869      7.49175        -0.003157      0.004973      0.000707
     -0.00000      1.63869     13.47594         0.000736      0.000317     -0.000820
     -1.41914     -0.81934     19.46013        -0.012115     -0.031152     -0.065424
      4.62854      2.67229      9.48648        -0.005633     -0.003385     -0.006694
     -1.41914     -0.81934      7.49175        -0.004141      0.000138     -0.002286
     -1.41914     -0.81934     13.47594         0.000485      0.000316      0.007857
     -1.99892      2.63534     12.58418         0.007051     -0.002789     -0.004811
      4.04876     -0.85629     10.58945         0.010276      0.006919     -0.004876
      4.04876     -0.85629     16.57364        -0.009319     -0.002127      0.001973
     -1.99892      2.63534      6.59999        -0.012205      0.002527      0.011364
     -1.28282      3.93447     10.58945         0.030157     -0.031993     -0.023604
     -1.28282      3.93447     16.57364         0.005367     -0.002205      0.001423
     -1.28282     -3.04879      6.59999         0.000811      0.001550      0.001767
     -1.28282     -3.04879     12.58418        -0.002181      0.002641      0.004672
     -0.00000     -0.00000      3.04678         0.044338      0.035414      0.005239
      0.00000      0.00000      9.03097         0.013540     -0.014399      0.002499
     -0.00000     -0.00000     15.01516         0.044442      0.027034     -0.051265
      0.00000     -0.00000     20.99935        -0.034360     -0.002262     -0.017620
     -2.58812     -1.50742     17.95396        -0.418887      0.047619      0.515745
      3.44816      1.99080      7.99536        -0.006799     -0.005632     -0.015518
      3.44816      1.99080     13.97955         0.003238     -0.014323     -0.017190
     -2.59952     -1.50084     11.98482        -0.011536     -0.008222     -0.017933
     -0.00000      3.00167     17.96901        -0.016329      0.019850      0.012528
      0.00000     -3.98159      7.99536         0.001109      0.007627      0.011612
     -0.00000     -3.98159     13.97955         0.036015     -0.013041     -0.056198
      0.00000      3.00167     11.98482         0.013251      0.003107      0.023195
     -3.44816      1.99080     13.97955        -0.011997      0.016002     -0.020536
      2.59952     -1.50084     11.98482         0.023420     -0.078556     -0.053588
      2.59952     -1.50084     17.96901         0.036607     -0.008689      0.001218
     -3.44816      1.99080      7.99536        -0.025242     -0.065910     -0.022806
 -----------------------------------------------------------------------------------
    total drift:                               -0.008087     -0.004114     -0.031717
```

## Frequencies at the wave vectors that the supercell holds, in THz

(0.500, 0.500, 0.500): 1.12 1.35 1.35 1.96 1.96 2.49 2.59 2.59 3.02 3.60 3.60 3.94 4.46 4.46 4.56 5.05 5.05 5.21 5.21 5.48 5.48 5.53 5.53 5.72 6.54 6.54 6.67 6.67 6.87 6.93 6.93 7.10 7.27 8.96 9.58 9.58 9.71 9.71 9.72 11.38 11.53 11.53 12.35 12.35 13.22 13.22 13.34 14.77 15.55 15.55 15.83 16.69 16.69 19.11 19.18 19.18 20.60

(−0.250, 0.250, 0.250): 1.31 1.31 1.77 2.53 2.53 2.94 3.20 3.20 3.36 3.54 3.54 4.04 4.38 4.39 4.39 4.70 4.75 4.75 5.26 5.26 5.55 5.55 5.59 6.42 6.60 6.77 6.77 7.19 7.19 7.19 7.37 7.37 7.44 8.82 8.85 8.85 9.35 9.35 10.20 11.01 11.11 11.11 12.54 12.54 12.78 14.13 14.19 14.19 15.69 15.69 16.14 16.33 16.33 19.14 19.75 19.75 20.65
